# Thermal conductivity of the lattice: LaYb2Ge3F19, polymorph S16

The nominal charges in LaYb2Ge3F19 are La +3, Yb +2, Ge +4 and F -1.

Thermal conductivity of the lattice of polymorph S16, from three-phonon and isotope scattering in the learned potential (phono3py, relaxation times, with the terms between branches)
| T (K) | Mean over directions (W/(m K)) | Share from coherence between branches |
| --- | --- | --- |
| 100 | 0.641 | 32% |
| 200 | 0.628 | 59% |
| 300 | 0.660 | 71% |
| 600 | 0.695 | 84% |
| 900 | 0.707 | 89% |

At 300 K, in W/(m K)
| Mean | Error bar | Along a | Along b | Along c | Mean with 30 nm grains |
| --- | --- | --- | --- | --- | --- |
| 0.66 | ±0.05 | 0.608 | 0.809 | 0.560 | 0.648 |

Sources of the error bar of S16, added in quadrature
| Source | Arithmetic | Change (W/(m K)) |
| --- | --- | --- |
| Mesh, carried on to an endless one | (0.660 − 0.635)/(∛(105/30) − 1) | 0.048 |
| Range of the constants | 0.643 − 0.635 | 0.008 |

Diffusivity κ/C and effusivity √(κC) of S16, from the mean conductivity and the harmonic heat capacity
| T (K) | κ (W/(m K)) | C (MJ/(m³ K)) | Diffusivity (mm²/s) | Effusivity (W √s/(m² K)) |
| --- | --- | --- | --- | --- |
| 100 | 0.641 | 1.21 | 0.530 | 880 |
| 300 | 0.660 | 2.44 | 0.270 | 1270 |
| 600 | 0.695 | 2.80 | 0.248 | 1400 |

The modes of S16 at 300 K, with medians weighted by the heat carried as particles
| Median frequency (THz) | Speed (km/s) | Lifetime (ps) | Mean free path (nm) |
| --- | --- | --- | --- |
| 2.5 | 1.13 | 0.82 | 0.70 |

Anharmonicity of S16
| T (K) | Width ÷ frequency, capped at 100%, mean by heat capacity | Heat capacity in overdamped modes | Anharmonic share of the rms force |
| --- | --- | --- | --- |
| 100 | 2.0% | 0.0% | 20% |
| 300 | 4.8% | 0.0% | 29% |
| 600 | 9.1% | 0.2% | 52% |

Limits and warnings
The bar is the mean's alone, and covers the mesh and the range of the third-order constants, but those constants weren't tested against DFT for S16. It doesn't cover the harmonic supercell's size, four-phonon scattering, the shift of frequencies with temperature or defects, which may matter more.
The potential has no spins, so magnetic order, its heat capacity and its coupling to the lattice are left out.
In S16 52% of the rms force at 600 K isn't harmonic, so its values at that temperature and above are rough.
For La in S16 43% of the rms force isn't harmonic at 300 K, so that element's motion is rough from there.
No separate long-range electric term is added to the phonons, so the splitting of longitudinal from transverse optical modes is missing at Γ and rough near it.
The values are for a perfect crystal, and assume that the phase survives at each temperature.

Wall time and hardware
The test of anharmonicity, the third-order constants and phono3py's three runs, in the learned potential, for S16 (50 atoms in the cell): 1,131 s on one H100 and 20 CPU cores, both shared with up to five other calculations.




Further known sources of error: the mesh of k-points or wave vectors; the Lorentzian lines, which overstate the terms between branches.